# An interface by DFT for F1-1: SrLi2ThO4

Its self-consistent runs, the preliminary ones and those for corrections included. Energies and band edges depend on the cutoff and k-points, and different programs and functionals share no zero. A gap that is reported also takes in k-points off these meshes
| Program | Functional | Cutoff (eV) | Cell | Å³/atom | k-points | Energy (eV) | Band edges on its mesh (eV) | Pressure (GPa) | Largest force (eV/Å) |
| --- | --- | --- | --- | --- | --- | --- | --- | --- | --- |
| Our DFT code | r2scan | 500 | Li4Sr2Th2O8 | 12.860 | 26 | −38996.18295 | 8.1917 12.8028 | 0.835 | 0.0310 |
| Our DFT code | r2scan | 500 | Li4Sr2Th2O8 | 13.009 | 26 | −38996.19246 | 8.0462 12.6058 | −0.004 | 0.0113 |
| Our DFT code | r2scan | 500 | Li4Sr2Th2O8 | 13.009 | 101 | −38996.19249 | 8.0462 12.6058 | −0.004 | 0.0113 |
| Our DFT code | r2scan | 500 | Mg2 | 22.595 | 24 | −3852.80045 |  | 0.131 | 0.0000 |
| Our DFT code | r2scan | 500 | Mg2 | 22.593 | 180 | −3852.80533 |  | −0.007 | 0.0000 |
| Our DFT code | r2scan | 500 | Mg2 | 22.578 | 336 | −3852.81428 |  | −0.003 | 0.0000 |
| Our DFT code | r2scan | 500 | O16Sr4Li8Th4 | 30.513 | 5 | −77988.20556 | 0.7943 4.3018 | −0.291 | 0.0184 |
| Our DFT code | r2scan | 500 | O16Sr4Li8Th4 | 30.513 | 10 | −77988.20601 | 0.8243 4.3017 | −0.291 | 0.0183 |
| Our DFT code | r2scan | 500 | Li4Sr2Th2O8 | 13.009 | 42 | −38996.19249 | 8.0462 12.6058 | −0.004 | 0.0113 |
| Our DFT code | r2scan | 500 | Mg4 | 48.288 | 19 | −7704.93667 |  | −0.661 | 0.0182 |
| Our DFT code | r2scan | 500 | Mg4 | 48.288 | 33 | −7704.95692 |  | −0.670 | 0.0087 |
| Our DFT code | r2scan | 500 | Mg2 | 22.578 | 231 | −3852.81223 |  | 0.028 | 0.0000 |
| Our DFT code | r2scan | 500 | Mg4 | 49.891 | 67 | −7704.84972 |  | −1.033 | 0.0028 |
| Our DFT code | r2scan | 500 | O16Sr4Li8Th4Mg16 | 27.906 | 13 | −108809.39278 |  | −0.669 | 0.0802 |
| Our DFT code | r2scan | 500 | O16Sr4Li8Th4Mg16 | 27.906 | 34 | −108809.39283 |  | −0.654 | 0.0803 |
| Our DFT code | r2scan | 500 | O16Sr4Li8Th4 | 41.859 | 34 | −77988.20605 | −0.7051 2.7727 | −0.212 | 0.0183 |
| Our DFT code | r2scan | 500 | Mg16 | 83.719 | 34 | −30819.40780 |  | −0.613 | 0.0247 |
| Our DFT code | r2scan | 500 | O40Sr10Li20Th10Mg16 | 20.402 | 13 | −225797.88102 |  | −0.457 | 0.7162 |
| Our DFT code | r2scan | 500 | O40Sr10Li20Th10Mg16 | 20.402 | 34 | −225797.88064 |  | −0.447 | 0.7162 |
| Our DFT code | r2scan | 500 | Li4Sr2Th2O8 | 13.009 | 26 | −38996.19246 | 8.0462 12.6058 |  |  |
| Our DFT code | r2scan | 500 | Li4Sr2Th2O8 | 13.009 | 26 | −38996.19245 | 8.0462 12.6058 | −0.004 | 0.0113 |
| Our DFT code | hse06 | 500 | Li4Sr2Th2O8 | 13.009 | 19 | −38947.84103 | 7.3158 12.8484 |  |  |
| Our DFT code | r2scan | 500 | Li4Sr2Th2O8 | 13.009 | 19 | −38996.19240 | 8.0463 12.6058 | −0.004 | 0.0113 |
| Our DFT code | r2scan | 500 | O16Sr4Li8Th4 | 30.513 | 4 | −77988.20089 | 0.7651 4.3018 |  |  |
| Our DFT code | hse06 | 500 | O16Sr4Li8Th4 | 30.513 | 4 | −77891.94329 | 0.0355 4.2849 |  |  |
